# A search for the first reaction for F2-1: Si3Sn2Se9O

Its self-consistent runs, the preliminary ones and those for corrections included. Energies and band edges depend on the cutoff and k-points, and different programs and functionals share no zero
| Program | Functional | Cutoff (eV) | Cell | Å³/atom | k-points | Energy (eV) | Pressure (GPa) | Largest force (eV/Å) |
| --- | --- | --- | --- | --- | --- | --- | --- | --- |
| VASP | r2scan+rvv10 (spin) | 500 | Si3O6 | 12.652 | 13 | −88.07432 |  | 0.0494 |
| VASP | r2scan+rvv10 | 600 | Si3O6 | 12.206 | 7 | −88.09408 | −0.076 | 0.0245 |
| VASP | r2scan+rvv10 | 600 | Si3O6 | 12.206 | 27 | −88.09413 | −0.072 | 0.0242 |
| VASP | r2scan+rvv10 (spin) | 500 | Si4Se8 | 28.550 | 8 | −154.07810 |  | 0.0555 |
| VASP | r2scan+rvv10 | 600 | Si4Se8 | 26.765 | 6 | −154.13678 | 0.025 | 0.0063 |
| VASP | r2scan+rvv10 | 600 | Si4Se8 | 26.778 | 6 | −154.13682 | −0.002 | 0.0024 |
| VASP | r2scan+rvv10 | 600 | Si4Se8 | 26.778 | 24 | −154.15517 | 0.005 | 0.0137 |
| VASP | r2scan+rvv10 (spin) | 500 | Sn1Se2 | 27.707 | 12 | −53.91321 |  | 0.0283 |
| VASP | r2scan+rvv10 | 600 | Sn1Se2 | 26.732 | 9 | −53.85900 | −0.029 | 0.0007 |
| VASP | r2scan+rvv10 | 600 | Sn1Se2 | 26.574 | 12 | −53.92648 | −0.044 | 0.0051 |
| VASP | r2scan+rvv10 | 600 | Sn1Se2 | 26.574 | 38 | −53.95808 | −0.120 | 0.0317 |
| VASP | r2scan+rvv10 (spin) | 500 | Si2Se4 | 31.674 | 8 | −76.92326 |  | 0.0597 |
| VASP | r2scan+rvv10 | 600 | Si2Se4 | 28.003 | 8 | −76.99636 | 0.027 | 0.0018 |
| VASP | r2scan+rvv10 | 600 | Si2Se4 | 28.027 | 8 | −76.99661 | 0.007 | 0.0023 |
| VASP | r2scan+rvv10 | 600 | Si2Se4 | 28.027 | 27 | −76.99295 | 0.039 | 0.0080 |
| VASP | r2scan+rvv10 | 600 | O1H2 | 650.000 | 1 | −15.06425 | −0.002 | 0.0013 |
| VASP | r2scan+rvv10 | 600 | O1H2 | 650.000 | 1 | −15.06426 | −0.002 | 0.0012 |
| VASP | r2scan+rvv10 (spin) | 500 | H24O12 | 7.553 | 6 | −189.25167 |  | 0.1471 |
| VASP | r2scan+rvv10 | 600 | H24O12 | 7.623 | 6 | −189.36414 | 0.038 | 0.0126 |
| VASP | r2scan+rvv10 | 600 | H24O12 | 7.623 | 16 | −189.36403 | −0.232 | 0.0126 |
| VASP | r2scan+rvv10 (spin) | 500 | H24O12 | 7.799 | 6 | −189.14530 |  | 0.1302 |
| VASP | r2scan+rvv10 | 600 | H24O12 | 7.701 | 6 | −189.29033 | 0.054 | 0.0072 |
| VASP | r2scan+rvv10 | 600 | H24O12 | 7.701 | 18 | −189.29000 | −0.189 | 0.0077 |
| VASP | r2scan+rvv10 (spin) | 500 | H8O4 | 6.227 | 12 | −63.04217 |  | 0.1829 |
| VASP | r2scan+rvv10 | 600 | H8O4 | 6.065 | 12 | −63.09342 | 0.128 | 0.0228 |
| VASP | r2scan+rvv10 | 600 | H8O4 | 6.065 | 40 | −63.09315 | −0.150 | 0.0230 |
| VASP | r2scan+rvv10 (spin) | 500 | H16Se8 | 17.321 | 6 | −168.13830 |  | 0.0315 |
| VASP | r2scan+rvv10 | 600 | H16Se8 | 16.497 | 5 | −168.14278 | 0.048 | 0.0142 |
| VASP | r2scan+rvv10 | 600 | H16Se8 | 16.497 | 18 | −168.22010 | −0.087 | 0.0377 |
